# Local structure and the atoms' vibrations: KAsPo3, polymorph S41

The nominal charges in KAsPo3 are K +1, As +5 and Po -2.

Local structure and the atoms' vibrations of polymorph S41: near contacts, from PET-MAD's harmonic phonons
| Pair | Contacts in the primitive cell | Mean length (Å) | Static variance (Å²) | Thermal σ² at 20 K (Å²) | At 300 K | Range of lengths (Å) | Range of σ² at 300 K |
| --- | --- | --- | --- | --- | --- | --- | --- |
| K–K | 4 | 4.340 | 0.0001 | 0.0101 | 0.0543 | 4.325 to 4.351 | 0.0527 to 0.0552 |
| K–As from 3.76 Å | 4 | 3.768 | 0.0000 | 0.0081 | 0.0513 | 3.764 to 3.773 | 0.0502 to 0.0525 |
| K–As from 4.22 Å | 2 | 4.219 | 0.0000 | 0.0071 | 0.0390 | 4.218 to 4.219 | 0.0389 to 0.0391 |
| K–As from 4.51 Å | 4 | 4.564 | 0.0024 | 0.0073 | 0.0415 | 4.511 to 4.614 | 0.0384 to 0.0444 |
| K–As from 4.83 Å | 2 | 4.830 | 0.0000 | 0.0073 | 0.0399 | 4.830 to 4.830 | 0.0399 to 0.0400 |
| K–Po from 3.55 Å | 24 | 3.679 | 0.0047 | 0.0057 | 0.0301 | 3.554 to 3.778 | 0.0221 to 0.0395 |
| K–Po from 4.01 Å | 4 | 4.022 | 0.0000 | 0.0077 | 0.0536 | 4.011 to 4.029 | 0.0511 to 0.0566 |
| As–As | 2 | 2.446 | 0.0000 | 0.0022 | 0.0049 | 2.445 to 2.448 | 0.0048 to 0.0049 |
| Po–As from 2.72 Å | 4 | 2.724 | 0.0000 | 0.0018 | 0.0052 | 2.723 to 2.724 | 0.0052 to 0.0052 |
| Po–As from 3.04 Å | 8 | 3.075 | 0.0014 | 0.0051 | 0.0414 | 3.036 to 3.116 | 0.0277 to 0.0584 |
| Po–Po from 3.21 Å | 16 | 3.266 | 0.0022 | 0.0032 | 0.0263 | 3.207 to 3.352 | 0.0119 to 0.0504 |
| Po–Po from 3.56 Å | 4 | 3.562 | 0.0000 | 0.0034 | 0.0280 | 3.556 to 3.570 | 0.0279 to 0.0281 |

The atoms' vibrations in S41, where β is the reduced partition function ratio for a nominal isotope one unit heavier than the element's mean mass
| Element | Kinetic energy at 300 K (meV) | Mean force constant (N/m) | 1000 ln β per mass unit at 300 K | At 600 K |
| --- | --- | --- | --- | --- |
| K | 39.45 | 21 | 0.65 | 0.16 |
| As | 40.26 | 89 | 0.75 | 0.19 |
| Po | 39.06 | 48 | not calculated | not calculated |

Limits and warnings
The motion is harmonic, so the peaks are symmetric. These values have no error bar of their own. In a shaken cell the potential's harmonic forces are 0.94 times r²SCAN+rVV10's, and σ² goes as the inverse square root of that ratio when cold and as its inverse when hot.
As relaxed in the potential, S41 has only the symmetry P1 within the tolerance used, so tensors' entries that DFT's Cm forbids, and small differences between its equal sites, shouldn't be trusted. This potential isn't exactly invariant under rotation, so that need not be a real distortion.
With the force constants interpolated between the supercell's own wave vectors, S41 has imaginary modes down to 0.28i THz, which are left out of any sum that meets them. At q = (0, 0, −1/2) in the conventional cell's reciprocal axes, interpolation gives 0.28i THz, and a supercell that holds that wave vector gives 0.27i THz. So the potential has a weak instability there, and values that hang on the lowest modes are unsure.
In S41 61% of the rms force at 300 K isn't harmonic, so its values at that temperature and above are rough.
For Po in S41 41% of the rms force isn't harmonic at 100 K, so that element's motion is rough from there.
No separate long-range electric term is added to the phonons, so the splitting of longitudinal from transverse optical modes is missing at Γ and rough near it.
No neutron scattering length is tabulated for Po in pymatgen, so no G(r) is given for neutrons.

Potential
The potential here is PET-MAD (pet-mad-s v1.6.0), an open one that learned r²SCAN and covers these elements. It has no spin–orbit coupling, and no bar covers that. Po is given a mass of 208.98, and the heat and damage of radioactive decay are left out.

Wall time and hardware
The phonons and the pair distributions, in PET-MAD, for S41 (20 atoms in the cell): 120 s on 60 CPU cores, of which the potential used 32.
